# A search for the easiest hydrolysis for F1-1: Cs3K4Hg9Au2Cl27

Its self-consistent runs, the preliminary ones and those for corrections included. Energies and band edges depend on the cutoff and k-points, and different programs and functionals share no zero
| Program | Functional | Cutoff (eV) | Cell | Å³/atom | k-points | Energy (eV) | Pressure (GPa) | Largest force (eV/Å) |
| --- | --- | --- | --- | --- | --- | --- | --- | --- |
| VASP | r2scan+rvv10 (spin) | 500 | Cs2Au2Cl6 | 30.196 | 5 | −198.73638 |  | 0.2678 |
| VASP | r2scan+rvv10 | 600 | Cs2Au2Cl6 | 29.588 | 5 | −198.77891 | 0.004 | 0.0011 |
| VASP | r2scan+rvv10 | 600 | Cs2Au2Cl6 | 29.588 | 13 | −198.85734 | −0.043 | 0.1184 |
| VASP | r2scan+rvv10 | 600 | Cs2Au2Cl6 | 29.588 | 12 | −198.86231 | −0.046 | 0.1346 |
| VASP | r2scan+rvv10 (spin) | 500 | Cs9Hg9Cl27 | 33.381 | 3 | −895.74312 |  | 0.1173 |
| VASP | r2scan+rvv10 | 600 | Cs9Hg9Cl27 | 30.975 | 2 | −896.28238 | 0.043 | 0.0135 |
| VASP | r2scan+rvv10 | 600 | Cs9Hg9Cl27 | 30.975 | 6 | −896.29569 | 0.070 | 0.0196 |
| VASP | r2scan+rvv10 (spin) | 500 | Cs1Hg5Cl11 | 29.889 | 6 | −350.19690 |  | 0.0297 |
| VASP | r2scan+rvv10 | 600 | Cs1Hg5Cl11 | 27.801 | 6 | −350.36322 | 0.005 | 0.0137 |
| VASP | r2scan+rvv10 | 600 | Cs1Hg5Cl11 | 27.801 | 16 | −350.36467 | 0.059 | 0.0124 |
| VASP | r2scan+rvv10 (spin) | 500 | K4Hg4Cl12 | 27.496 | 6 | −324.95660 |  | 0.0364 |
| VASP | r2scan+rvv10 | 600 | K4Hg4Cl12 | 26.038 | 4 | −325.11151 | 0.029 | 0.0058 |
| VASP | r2scan+rvv10 | 600 | K4Hg4Cl12 | 26.038 | 16 | −325.11242 | 0.098 | 0.0093 |
| VASP | r2scan+rvv10 | 600 | O1H2 | 650.000 | 1 | −15.06426 | −0.002 | 0.0012 |
| VASP | r2scan+rvv10 | 600 | O1H2 | 650.000 | 1 | −15.06427 | −0.002 | 0.0012 |
| VASP | r2scan+rvv10 | 600 | Cl1H1 | 975.000 | 1 | −10.09776 | −0.000 | 0.0006 |
| VASP | r2scan+rvv10 | 600 | Cl1H1 | 975.000 | 1 | −10.09773 | −0.000 | 0.0006 |
| VASP | r2scan+rvv10 (spin) | 500 | Au1Cs1O4H4 | 12.426 | 15 | −122.89819 |  | 0.0789 |
| VASP | r2scan+rvv10 | 600 | Au1Cs1O4H4 | 12.434 | 10 | −122.91559 | 0.012 | 0.0031 |
| VASP | r2scan+rvv10 | 600 | Au1Cs1O4H4 | 12.434 | 40 | −122.91656 | −0.084 | 0.0039 |
| VASP | r2scan+rvv10 (spin) | 500 | Cs2Hg4Cl10 | 31.487 | 6 | −324.31768 |  | 0.0705 |
| VASP | r2scan+rvv10 | 600 | Cs2Hg4Cl10 | 29.067 | 4 | −324.54464 | 0.032 | 0.0276 |
| VASP | r2scan+rvv10 | 600 | Cs2Hg4Cl10 | 29.037 | 5 | −324.55696 | 0.005 | 0.0087 |
| VASP | r2scan+rvv10 | 600 | Cs2Hg4Cl10 | 29.037 | 18 | −324.56315 | 0.065 | 0.0083 |
| VASP | r2scan+rvv10 (spin) | 500 | K1Hg5Cl11 | 28.504 | 6 | −331.78528 |  | 0.0583 |
| VASP | r2scan+rvv10 | 600 | K1Hg5Cl11 | 26.726 | 6 | −331.93546 | 0.022 | 0.0054 |
| VASP | r2scan+rvv10 | 600 | K1Hg5Cl11 | 26.726 | 16 | −331.93671 | 0.098 | 0.0066 |
